# Thermoelectric transport: Ga2Sb5F21, polymorph S5

The nominal charges in Ga2Sb5F21 are Ga +3, Sb +3 and F -1.

Seebeck coefficient from the bands alone at 300 K, by net doping, for S5 with a gap of 8.12 eV, in μV/K (VASP, r²SCAN without spin–orbit coupling; BoltzTraP2; ± is the largest change with a tenth of the k-points left out)
| State | Carriers | 10¹⁸ per cm³ | 10¹⁹ | 10²⁰ | 10¹⁹, with the rate following the density of states |
| --- | --- | --- | --- | --- | --- |
| S5 | holes (too heavy for band transport) | +698 | +500 ± 3 | +303 | +453 |
| S5 | electrons | −618 | −421 ± 1 | −227 | −358 |

No power factor or zT
Neither is given for holes and electrons, since their scattering wasn't calculated.
